# Charges and bonding: K3RbV8Ag3AuO24, polymorph S731

Calculated with VASP (r²SCAN+rVV10, r²SCAN and HSE06).

The nominal charges in K3RbV8Ag3AuO24 are K +1, Rb +1, V +5, Ag +1, Au +1 and O -2.

Charges and bonding of K3RbV8Ag3AuO24 in polymorph S731
Structure: S731 (P1), 40 atoms
Method: Bader basins of the density in r²SCAN with rVV10, by critic2

Bader charges (e) and basin volumes (Å³), as each element's mean (± is the change with lighter settings and to HSE06, and at least 0.01)
Rb: +0.87 ± 0.01, nominal charge +1, volume 22.8
K: +0.88 ± 0.01, nominal charge +1, volume 18.6
V: +2.21 ± 0.06, nominal charge +5, volume 8.0, sites from +2.20 to +2.22
Ag: +0.77 ± 0.01, nominal charge +1, volume 19.5, sites from +0.75 to +0.78
Au: +0.57 ± 0.01, nominal charge +1, volume 22.4
O: -1.00 ± 0.02, nominal charge -2, volume 16.3, sites from -1.14 to -0.86
Nominal charges are assumed with the formula, for every polymorph alike, and need not be this structure's oxidation states

Hirshfeld charges (e), as each element's mean
Rb +0.29, K +0.30, V +0.56, Ag +0.40, Au +0.35, O -0.30

Least density on the line between neighbours (e/Å³), as a mean, with their mean distance and the ELF there
V–O: 1.33 at 1.72 Å, ELF 0.31
Au–O: 0.83 at 2.01 Å, ELF 0.21
Ag–O: 0.38 at 2.30 Å, ELF 0.11
Ag–Au: 0.20 at 2.96 Å, ELF 0.12
Rb–O: 0.13 at 2.79 Å, ELF 0.04
Ag–Ag: 0.11 at 3.12 Å, ELF 0.06
K–O: 0.10 at 2.80 Å, ELF 0.03
Rb–Au: 0.06 at 3.49 Å, ELF 0.03

Range of the smooth density's electrostatic energy at the nuclei, among each element's sites (eV; not core levels: no exchange, correlation or one-centre terms)
Rb 0.00, K 0.07, V 0.51, Ag 0.06, Au 0.00, O 1.02

Wall time and hardware
Rough PBE steps, only to start the orbitals (for the charges), in VASP at 600 eV, 40 atoms of S731 (P1), 10 k-points, 216 bands: 508 s on 16 CPU cores (AMD EPYC)
r²SCAN+rVV10, self-consistent (for the charges), in VASP at 600 eV, 40 atoms of S731 (P1), 10 k-points, 216 bands: 772 s on 16 CPU cores (AMD EPYC)
r²SCAN+rVV10, ELF of converged orbitals (for the charges), in VASP at 600 eV, 40 atoms of S731 (P1), 10 k-points, 216 bands: 13 s on 16 CPU cores (AMD EPYC)
Rough PBE steps, only to start the orbitals (for the charges' error bars), in VASP at 500 eV, 40 atoms of S731 (P1), 8 k-points, 225 bands: 231 s on 60 CPU cores (Intel(R) Xeon(R) Processor)
r²SCAN, self-consistent (for the charges' error bars), in VASP at 500 eV, 40 atoms of S731 (P1), 8 k-points, 225 bands: 298 s on 60 CPU cores (Intel(R) Xeon(R) Processor)
HSE06, self-consistent from converged r²SCAN orbitals (for the charges' error bars), in VASP at 500 eV, 40 atoms of S731 (P1), 8 k-points, 225 bands: 3899 s on 60 CPU cores (Intel(R) Xeon(R) Processor)
Bader basins in critic2, 40 atoms of S731 (P1), grid 144×144×144: 14.0 s with 16 CPU threads (AMD EPYC)
Hirshfeld charges in critic2, 40 atoms of S731 (P1), grid 144×144×144: 37.3 s with 16 CPU threads (AMD EPYC)
